# A comparison of methods: TaTi4NbVPS16Cl4 (part 2 of 2)

The nominal charges in TaTi4NbVPS16Cl4 are Ta +5, Ti +4, Nb +5, V +5, P +5, S -2 and Cl -1.

VASP's OUTCAR for Nb4VS8, relaxed in r2SCAN+D3(BJ)
  FREE ENERGIE OF THE ION-ELECTRON SYSTEM (eV)
  ---------------------------------------------------
  free  energy   TOTEN  =      -410.74108004 eV
  energy  without entropy=     -410.69812381  energy(sigma->0) =     -410.71960193
 Edisp (eV)   -5.68466
  in kB      -4.52853    -4.52853    -5.19164     0.00000    -0.00000     0.00000
  external pressure =       -4.75 kB  Pullay stress =        0.00 kB
 VOLUME and BASIS-vectors are now :
 -----------------------------------------------------------------------------
  energy-cutoff  :      600.00
  volume of cell :      463.18
      direct lattice vectors                 reciprocal lattice vectors
     6.646768382  0.000000000  0.000000000     0.150449052  0.086861801 -0.000000000
    -3.323384191  5.756270272  0.000000000    -0.000000000  0.173723601  0.000000000
     0.000000000  0.000000000 12.105804133     0.000000000 -0.000000000  0.082605004
  length of vectors
     6.646768382  6.646768382 12.105804133     0.173723601  0.173723601  0.082605004

VASP's OUTCAR for Nb4VS8, relaxed in r2SCAN+D4
  FREE ENERGIE OF THE ION-ELECTRON SYSTEM (eV)
  ---------------------------------------------------
  free  energy   TOTEN  =      -408.52144238 eV
  energy  without entropy=     -408.47764024  energy(sigma->0) =     -408.49954131
  Edisp (eV):   -3.41779
  in kB      -4.99309    -4.99309    -4.97070    -0.00000    -0.00000     0.00000
  external pressure =       -4.99 kB  Pullay stress =        0.00 kB
 VOLUME and BASIS-vectors are now :
 -----------------------------------------------------------------------------
  energy-cutoff  :      600.00
  volume of cell :      468.30
      direct lattice vectors                 reciprocal lattice vectors
     6.666044818  0.000000000  0.000000000     0.150013993  0.086610619  0.000000000
    -3.333022409  5.772964155  0.000000000    -0.000000000  0.173221238  0.000000000
     0.000000000  0.000000000 12.169080763     0.000000000  0.000000000  0.082175476
  length of vectors
     6.666044818  6.666044818 12.169080763     0.173221238  0.173221238  0.082175476

VASP's OUTCAR for Nb4VS8, relaxed in r2SCAN+rVV10
  FREE ENERGIE OF THE ION-ELECTRON SYSTEM (eV)
  ---------------------------------------------------
  free  energy   TOTEN  =      -400.65532911 eV
  energy  without entropy=     -400.61215950  energy(sigma->0) =     -400.63374431
  in kB      -5.77648    -5.77648    -3.90845    -0.00000    -0.00000     0.00000
  external pressure =       -5.15 kB  Pullay stress =        0.00 kB
 VOLUME and BASIS-vectors are now :
 -----------------------------------------------------------------------------
  energy-cutoff  :      600.00
  volume of cell :      467.55
      direct lattice vectors                 reciprocal lattice vectors
     6.667113584  0.000000000  0.000000000     0.149989945  0.086596735 -0.000000000
    -3.333556792  5.773889734  0.000000000    -0.000000000  0.173193470  0.000000000
     0.000000000  0.000000000 12.145788227     0.000000000 -0.000000000  0.082333067
  length of vectors
     6.667113584  6.667113584 12.145788227     0.173193470  0.173193470  0.082333067

VASP's OUTCAR for TiS2, relaxed in r2SCAN+D3(BJ)
  FREE ENERGIE OF THE ION-ELECTRON SYSTEM (eV)
  ---------------------------------------------------
  free  energy   TOTEN  =       -36.21225276 eV
  energy  without entropy=      -36.21225236  energy(sigma->0) =      -36.21225256
 Edisp (eV)   -0.54462
  in kB      -6.94790    -6.94790    -4.26740    -0.00000     0.00000     0.00000
  external pressure =       -6.05 kB  Pullay stress =        0.00 kB
 VOLUME and BASIS-vectors are now :
 -----------------------------------------------------------------------------
  energy-cutoff  :      600.00
  volume of cell :       57.35
      direct lattice vectors                 reciprocal lattice vectors
     3.410085956 -0.000000000  0.000000000     0.293247740  0.169306662 -0.000000000
    -1.705042978  2.953221067  0.000000000     0.000000000  0.338613323 -0.000000000
     0.000000000  0.000000000  5.694514150    -0.000000000 -0.000000000  0.175607606
  length of vectors
     3.410085956  3.410085956  5.694514150     0.338613323  0.338613323  0.175607606

VASP's OUTCAR for TiS2, relaxed in r2SCAN+D4
  FREE ENERGIE OF THE ION-ELECTRON SYSTEM (eV)
  ---------------------------------------------------
  free  energy   TOTEN  =       -36.00868833 eV
  energy  without entropy=      -36.00868832  energy(sigma->0) =      -36.00868832
  Edisp (eV):   -0.33204
  in kB      -7.11597    -7.11597    -3.61911    -0.00000     0.00000    -0.00000
  external pressure =       -5.95 kB  Pullay stress =        0.00 kB
 VOLUME and BASIS-vectors are now :
 -----------------------------------------------------------------------------
  energy-cutoff  :      600.00
  volume of cell :       58.58
      direct lattice vectors                 reciprocal lattice vectors
     3.420961610 -0.000000000  0.000000000     0.292315470  0.168768415 -0.000000000
    -1.710480805  2.962639660  0.000000000     0.000000000  0.337536830 -0.000000000
     0.000000000  0.000000000  5.779982275    -0.000000000 -0.000000000  0.173010911
  length of vectors
     3.420961610  3.420961610  5.779982275     0.337536830  0.337536830  0.173010911

VASP's OUTCAR for TiS2, relaxed in r2SCAN+rVV10
  FREE ENERGIE OF THE ION-ELECTRON SYSTEM (eV)
  ---------------------------------------------------
  free  energy   TOTEN  =       -35.11162719 eV
  energy  without entropy=      -35.11162708  energy(sigma->0) =      -35.11162713
  in kB      -8.06441    -8.06441    -4.29913     0.00000    -0.00000     0.00000
  external pressure =       -6.81 kB  Pullay stress =        0.00 kB
 VOLUME and BASIS-vectors are now :
 -----------------------------------------------------------------------------
  energy-cutoff  :      600.00
  volume of cell :       58.04
      direct lattice vectors                 reciprocal lattice vectors
     3.419469297 -0.000000000  0.000000000     0.292443041  0.168842068 -0.000000000
    -1.709734649  2.961347279  0.000000000     0.000000000  0.337684137 -0.000000000
     0.000000000  0.000000000  5.732102895    -0.000000000 -0.000000000  0.174456045
  length of vectors
     3.419469297  3.419469297  5.732102895     0.337684137  0.337684137  0.174456045

VASP's OUTCAR for NbS2Cl2, relaxed in r2SCAN+D3(BJ)
  FREE ENERGIE OF THE ION-ELECTRON SYSTEM (eV)
  ---------------------------------------------------
  free  energy   TOTEN  =      -122.20081926 eV
  energy  without entropy=     -122.20081926  energy(sigma->0) =     -122.20081926
 Edisp (eV)   -1.43642
  in kB      -1.49345    -1.54793    -1.31456     0.00000     0.00000     0.05808
  external pressure =       -1.45 kB  Pullay stress =        0.00 kB
 VOLUME and BASIS-vectors are now :
 -----------------------------------------------------------------------------
  energy-cutoff  :      600.00
  volume of cell :      215.96
      direct lattice vectors                 reciprocal lattice vectors
    -6.254530871 -0.000000000  0.014491047    -0.160025050 -0.090051480 -0.060838765
    -3.127265436  5.552379591  0.007245524    -0.000000000  0.180102960  0.000000000
     2.366318841  0.000000000 -6.224161376    -0.000372569 -0.000000000 -0.160805859
  length of vectors
     6.254547658  6.372500351  6.658802421     0.193438986  0.180102960  0.160806291

VASP's OUTCAR for NbS2Cl2, relaxed in r2SCAN+D4
  FREE ENERGIE OF THE ION-ELECTRON SYSTEM (eV)
  ---------------------------------------------------
  free  energy   TOTEN  =      -121.79901773 eV
  energy  without entropy=     -121.79901773  energy(sigma->0) =     -121.79901773
  Edisp (eV):   -1.01145
  in kB      -1.61788    -2.09385    -1.49109    -0.00000     0.00000     0.15464
  external pressure =       -1.73 kB  Pullay stress =        0.00 kB
 VOLUME and BASIS-vectors are now :
 -----------------------------------------------------------------------------
  energy-cutoff  :      600.00
  volume of cell :      219.91
      direct lattice vectors                 reciprocal lattice vectors
    -6.274592658 -0.000000000  0.018804624    -0.159553140 -0.089905066 -0.060142547
    -3.137296329  5.561421888  0.009402312    -0.000000000  0.179810131  0.000000000
     2.378159336  0.000000000 -6.309057556    -0.000475560 -0.000000000 -0.158681538
  length of vectors
     6.274620836  6.385305793  6.742391940     0.192762162  0.179810131  0.158682251

VASP's OUTCAR for NbS2Cl2, relaxed in r2SCAN+rVV10
  FREE ENERGIE OF THE ION-ELECTRON SYSTEM (eV)
  ---------------------------------------------------
  free  energy   TOTEN  =      -118.87889576 eV
  energy  without entropy=     -118.87889576  energy(sigma->0) =     -118.87889576
  in kB      -1.08281    -0.92144    -1.72535     0.00000     0.00000    -0.25360
  external pressure =       -1.24 kB  Pullay stress =        0.00 kB
 VOLUME and BASIS-vectors are now :
 -----------------------------------------------------------------------------
  energy-cutoff  :      600.00
  volume of cell :      216.34
      direct lattice vectors                 reciprocal lattice vectors
    -6.253715185 -0.000000000 -0.004023445    -0.159866044 -0.090031954 -0.060468134
    -3.126857592  5.553583780 -0.002011722    -0.000000000  0.180063908  0.000000000
     2.355584722  0.000000000 -6.227710142     0.000103282 -0.000000000 -0.160533597
  length of vectors
     6.253716479  6.373345687  6.658314577     0.193182039  0.180063908  0.160533630

VASP's OUTCAR for TiCl3, relaxed in r2SCAN+D3(BJ)
  FREE ENERGIE OF THE ION-ELECTRON SYSTEM (eV)
  ---------------------------------------------------
  free  energy   TOTEN  =      -165.61004354 eV
  energy  without entropy=     -165.61004354  energy(sigma->0) =     -165.61004354
 Edisp (eV)   -1.84795
  in kB      -3.18104    -3.11233    -3.26519     0.00000     0.00000    -0.04993
  external pressure =       -3.19 kB  Pullay stress =        0.00 kB
 VOLUME and BASIS-vectors are now :
 -----------------------------------------------------------------------------
  energy-cutoff  :      600.00
  volume of cell :      376.56
      direct lattice vectors                 reciprocal lattice vectors
    -6.097041847  0.000000000 -0.026815582    -0.164012166 -0.094406655 -0.000408712
    -3.048520923  5.296236793 -0.013407791     0.000000000  0.188813310  0.000000000
     0.029059093 -0.000000000-11.661121286     0.000377158 -0.000000000 -0.085754107
  length of vectors
     6.097100816  6.110956042 11.661157493     0.189242633  0.188813310  0.085754936

VASP's OUTCAR for TiCl3, relaxed in r2SCAN+D4
  FREE ENERGIE OF THE ION-ELECTRON SYSTEM (eV)
  ---------------------------------------------------
  free  energy   TOTEN  =      -164.99986739 eV
  energy  without entropy=     -164.99986739  energy(sigma->0) =     -164.99986739
  Edisp (eV):   -1.20419
  in kB      -3.22393    -2.74244    -2.93593     0.00000     0.00000    -0.01364
  external pressure =       -2.97 kB  Pullay stress =        0.00 kB
 VOLUME and BASIS-vectors are now :
 -----------------------------------------------------------------------------
  energy-cutoff  :      600.00
  volume of cell :      384.64
      direct lattice vectors                 reciprocal lattice vectors
    -6.127526460  0.000000000 -0.025364751    -0.163196145 -0.093977467 -0.000445676
    -3.063763230  5.320424297 -0.012682375     0.000000000  0.187954934  0.000000000
     0.032219957 -0.000000000-11.798192665     0.000350853 -0.000000000 -0.084757787
  length of vectors
     6.127578959  6.139521209 11.798236660     0.188321387  0.187954934  0.084758513

VASP's OUTCAR for TiCl3, relaxed in r2SCAN+rVV10
  FREE ENERGIE OF THE ION-ELECTRON SYSTEM (eV)
  ---------------------------------------------------
  free  energy   TOTEN  =      -159.99865975 eV
  energy  without entropy=     -159.99865975  energy(sigma->0) =     -159.99865975
  in kB      -3.66654    -3.31605    -2.89554     0.00000     0.00000     0.49332
  external pressure =       -3.29 kB  Pullay stress =        0.00 kB
 VOLUME and BASIS-vectors are now :
 -----------------------------------------------------------------------------
  energy-cutoff  :      600.00
  volume of cell :      375.37
      direct lattice vectors                 reciprocal lattice vectors
    -6.101747256  0.000000000 -0.012499340    -0.163884478 -0.094359857 -0.001467039
    -3.050873628  5.298863485 -0.006249670     0.000000000  0.188719714 -0.000000000
     0.103924470 -0.000000000-11.609513922     0.000176446 -0.000000000 -0.086134671
  length of vectors
     6.101760058  6.114394753 11.609979061     0.189113873  0.188719714  0.086134852

VASP's OUTCAR for V5S8 (P312), relaxed in r2SCAN+D3(BJ)
  FREE ENERGIE OF THE ION-ELECTRON SYSTEM (eV)
  ---------------------------------------------------
  free  energy   TOTEN  =      -487.08847807 eV
  energy  without entropy=     -487.03196996  energy(sigma->0) =     -487.06022402
 Edisp (eV)   -8.25157
  in kB      -7.35445    -7.35445    -8.06838     0.00000     0.00000     0.00000
  external pressure =       -7.59 kB  Pullay stress =        0.00 kB
 VOLUME and BASIS-vectors are now :
 -----------------------------------------------------------------------------
  energy-cutoff  :      600.00
  volume of cell :      622.31
      direct lattice vectors                 reciprocal lattice vectors
     5.524950540 -0.000000000  0.000000000     0.180997095  0.104498722 -0.000000000
    -2.762475270  4.784747522  0.000000000     0.000000000  0.208997444 -0.000000000
     0.000000000  0.000000000 23.540575565    -0.000000000 -0.000000000  0.042479845
  length of vectors
     5.524950540  5.524950540 23.540575565     0.208997444  0.208997444  0.042479845

VASP's OUTCAR for V5S8 (P312), relaxed in r2SCAN+D4
  FREE ENERGIE OF THE ION-ELECTRON SYSTEM (eV)
  ---------------------------------------------------
  free  energy   TOTEN  =      -484.23113870 eV
  energy  without entropy=     -484.17604271  energy(sigma->0) =     -484.20359070
  Edisp (eV):   -5.29705
  in kB      -8.22640    -8.22640    -8.70768     0.00000     0.00000     0.00000
  external pressure =       -8.39 kB  Pullay stress =        0.00 kB
 VOLUME and BASIS-vectors are now :
 -----------------------------------------------------------------------------
  energy-cutoff  :      600.00
  volume of cell :      631.46
      direct lattice vectors                 reciprocal lattice vectors
     5.544755955 -0.000000000  0.000000000     0.180350589  0.104125461 -0.000000000
    -2.772377977  4.801899514  0.000000000     0.000000000  0.208250922 -0.000000000
     0.000000000  0.000000000 23.716429594    -0.000000000 -0.000000000  0.042164863
  length of vectors
     5.544755955  5.544755955 23.716429594     0.208250922  0.208250922  0.042164863

VASP's OUTCAR for V5S8 (P312), relaxed in r2SCAN+rVV10
  FREE ENERGIE OF THE ION-ELECTRON SYSTEM (eV)
  ---------------------------------------------------
  free  energy   TOTEN  =      -471.50349729 eV
  energy  without entropy=     -471.44768739  energy(sigma->0) =     -471.47559234
  in kB      -8.47895    -8.47895    -9.33444     0.00000     0.00000     0.00000
  external pressure =       -8.76 kB  Pullay stress =        0.00 kB
 VOLUME and BASIS-vectors are now :
 -----------------------------------------------------------------------------
  energy-cutoff  :      600.00
  volume of cell :      629.54
      direct lattice vectors                 reciprocal lattice vectors
     5.544163891  0.000000000  0.000000000     0.180369848  0.104136580 -0.000000000
    -2.772081946  4.801386773  0.000000000    -0.000000000  0.208273161  0.000000000
     0.000000000  0.000000000 23.649427901     0.000000000 -0.000000000  0.042284321
  length of vectors
     5.544163891  5.544163891 23.649427901     0.208273161  0.208273161  0.042284321

VASP's OUTCAR for VCl3, relaxed in r2SCAN+D3(BJ)
  FREE ENERGIE OF THE ION-ELECTRON SYSTEM (eV)
  ---------------------------------------------------
  free  energy   TOTEN  =       -82.34219610 eV
  energy  without entropy=      -82.34219610  energy(sigma->0) =      -82.34219610
 Edisp (eV)   -0.92467
  in kB      -3.61294    -3.61294    -3.76599     0.00002    -0.00000    -0.00000
  external pressure =       -3.66 kB  Pullay stress =        0.00 kB
 VOLUME and BASIS-vectors are now :
 -----------------------------------------------------------------------------
  energy-cutoff  :      600.00
  volume of cell :      179.63
      direct lattice vectors                 reciprocal lattice vectors
    -6.003848018  0.000000000 -0.000000000    -0.166559846 -0.096163372  0.115853877
     3.001924009 -5.199484904 -0.000000000    -0.000000000 -0.192326744  0.057926939
     3.001924009  1.733161635  5.754375104    -0.000000000 -0.000000000  0.173780816
  length of vectors
     6.003848018  6.003848018  6.717754822     0.224525493  0.200860913  0.173780816

VASP's OUTCAR for VCl3, relaxed in r2SCAN+D4
  FREE ENERGIE OF THE ION-ELECTRON SYSTEM (eV)
  ---------------------------------------------------
  free  energy   TOTEN  =       -82.08984470 eV
  energy  without entropy=      -82.08984470  energy(sigma->0) =      -82.08984470
  Edisp (eV):   -0.65944
  in kB      -3.64442    -3.64442    -4.05649     0.00001    -0.00000    -0.00000
  external pressure =       -3.78 kB  Pullay stress =        0.00 kB
 VOLUME and BASIS-vectors are now :
 -----------------------------------------------------------------------------
  energy-cutoff  :      600.00
  volume of cell :      182.52
      direct lattice vectors                 reciprocal lattice vectors
    -6.017971913  0.000000000 -0.000000000    -0.166168938 -0.095937681  0.114558690
     3.008985956 -5.211716556 -0.000000000    -0.000000000 -0.191875362  0.057279345
     3.008985956  1.737238852  5.819433413    -0.000000000 -0.000000000  0.171838035
  length of vectors
     6.017971913  6.017971913  6.777743029     0.223472253  0.200242548  0.171838035

VASP's OUTCAR for VCl3, relaxed in r2SCAN+rVV10
  FREE ENERGIE OF THE ION-ELECTRON SYSTEM (eV)
  ---------------------------------------------------
  free  energy   TOTEN  =       -79.50268904 eV
  energy  without entropy=      -79.50268904  energy(sigma->0) =      -79.50268904
  in kB      -4.59947    -4.59947    -4.10517    -0.00003     0.00000     0.00000
  external pressure =       -4.43 kB  Pullay stress =        0.00 kB
 VOLUME and BASIS-vectors are now :
 -----------------------------------------------------------------------------
  energy-cutoff  :      600.00
  volume of cell :      178.87
      direct lattice vectors                 reciprocal lattice vectors
    -3.001555151  5.198846023 -0.000000000    -0.166580314  0.096175189 -0.116321292
     3.001555151  5.198846023 -0.000000000     0.166580314  0.096175189  0.058160646
     3.001555151 -1.732948674 -5.731252266    -0.000000000 -0.000000000 -0.174481938
  length of vectors
     6.003110301  6.003110301  6.697738198     0.224787257  0.200951061  0.174481938

VASP's OUTCAR for NbVS5, relaxed in r2SCAN+D3(BJ)
  FREE ENERGIE OF THE ION-ELECTRON SYSTEM (eV)
  ---------------------------------------------------
  free  energy   TOTEN  =      -181.18177389 eV
  energy  without entropy=     -181.16370487  energy(sigma->0) =     -181.17273938
 Edisp (eV)   -2.59369
  in kB      -3.12049    -4.16124    -3.47782     0.00000     0.00000    -0.29729
  external pressure =       -3.59 kB  Pullay stress =        0.00 kB
 VOLUME and BASIS-vectors are now :
 -----------------------------------------------------------------------------
  energy-cutoff  :      600.00
  volume of cell :      261.91
      direct lattice vectors                 reciprocal lattice vectors
     0.000000000 -3.347027065  0.000000000     0.000000000 -0.298772606  0.000000000
    -8.751538773 -0.000000000  0.016084686    -0.114364084 -0.000000000 -0.053573831
     4.192240886  0.000000000 -8.949178695    -0.000205551 -0.000000000 -0.111838388
  length of vectors
     3.347027065  8.751553554  9.882443168     0.298772606  0.126290535  0.111838577

VASP's OUTCAR for NbVS5, relaxed in r2SCAN+D4
  FREE ENERGIE OF THE ION-ELECTRON SYSTEM (eV)
  ---------------------------------------------------
  free  energy   TOTEN  =      -180.37328263 eV
  energy  without entropy=     -180.35448830  energy(sigma->0) =     -180.36388547
  Edisp (eV):   -1.74640
  in kB      -3.67940    -4.73471    -4.32857     0.00000     0.00000    -0.30958
  external pressure =       -4.25 kB  Pullay stress =        0.00 kB
 VOLUME and BASIS-vectors are now :
 -----------------------------------------------------------------------------
  energy-cutoff  :      600.00
  volume of cell :      266.66
      direct lattice vectors                 reciprocal lattice vectors
    -0.000000000 -3.354777075  0.000000000    -0.000000000 -0.298082399  0.000000000
    -8.836480320  0.000000000 -0.019392758    -0.113051362  0.000000000 -0.052796047
     4.196536027 -0.000000000 -8.985978032     0.000243978 -0.000000000 -0.111170552
  length of vectors
     3.354777075  8.836501599  9.917596272     0.298082399  0.124771924  0.111170820

VASP's OUTCAR for NbVS5, relaxed in r2SCAN+rVV10
  FREE ENERGIE OF THE ION-ELECTRON SYSTEM (eV)
  ---------------------------------------------------
  free  energy   TOTEN  =      -176.16540592 eV
  energy  without entropy=     -176.14719283  energy(sigma->0) =     -176.15629937
  in kB      -3.07470    -4.20351    -3.97092     0.00000     0.00000    -0.53646
  external pressure =       -3.75 kB  Pullay stress =        0.00 kB
 VOLUME and BASIS-vectors are now :
 -----------------------------------------------------------------------------
  energy-cutoff  :      600.00
  volume of cell :      264.30
      direct lattice vectors                 reciprocal lattice vectors
     0.000000000 -3.353161252  0.000000000     0.000000000 -0.298226039  0.000000000
    -8.784597121 -0.000000000  0.057921177    -0.114181301 -0.000000000 -0.052428612
     4.132428848  0.000000000 -8.999782499    -0.000734853 -0.000000000 -0.111451219
  length of vectors
     3.353161252  8.784788070  9.903183993     0.298226039  0.125642862  0.111453641

VASP's OUTCAR for TiCl4 gas, relaxed in r2SCAN+D3(BJ)
  FREE ENERGIE OF THE ION-ELECTRON SYSTEM (eV)
  ---------------------------------------------------
  free  energy   TOTEN  =       -48.37740611 eV
  energy  without entropy=      -48.37740611  energy(sigma->0) =      -48.37740611
 Edisp (eV)   -0.06668
  in kB      -0.10256    -0.10233    -0.10300    -0.00023     0.00071     0.00056
  external pressure =       -0.10 kB  Pullay stress =        0.00 kB
 VOLUME and BASIS-vectors are now :
 -----------------------------------------------------------------------------
  energy-cutoff  :      600.00
  volume of cell :     3103.06
      direct lattice vectors                 reciprocal lattice vectors
    14.302730000  0.000000000  0.000000000     0.069916722 -0.000000000 -0.000000000
     0.000000000 14.565940000 -0.000000000    -0.000000000  0.068653310 -0.000000000
     0.000000000  0.000000000 14.894740000    -0.000000000  0.000000000  0.067137795
  length of vectors
    14.302730000 14.565940000 14.894740000     0.069916722  0.068653310  0.067137795

VASP's OUTCAR for TiCl4 gas, relaxed in r2SCAN+D4
  FREE ENERGIE OF THE ION-ELECTRON SYSTEM (eV)
  ---------------------------------------------------
  free  energy   TOTEN  =       -48.36587677 eV
  energy  without entropy=      -48.36587677  energy(sigma->0) =      -48.36587677
  Edisp (eV):   -0.05515
  in kB      -0.10249    -0.10223    -0.10289    -0.00022     0.00071     0.00056
  external pressure =       -0.10 kB  Pullay stress =        0.00 kB
 VOLUME and BASIS-vectors are now :
 -----------------------------------------------------------------------------
  energy-cutoff  :      600.00
  volume of cell :     3103.06
      direct lattice vectors                 reciprocal lattice vectors
    14.302730000  0.000000000  0.000000000     0.069916722 -0.000000000 -0.000000000
     0.000000000 14.565940000 -0.000000000    -0.000000000  0.068653310 -0.000000000
     0.000000000  0.000000000 14.894740000    -0.000000000  0.000000000  0.067137795
  length of vectors
    14.302730000 14.565940000 14.894740000     0.069916722  0.068653310  0.067137795

VASP's OUTCAR for TiCl4 gas, relaxed in r2SCAN+rVV10
  FREE ENERGIE OF THE ION-ELECTRON SYSTEM (eV)
  ---------------------------------------------------
  free  energy   TOTEN  =       -46.64982524 eV
  energy  without entropy=      -46.64982524  energy(sigma->0) =      -46.64982524
  in kB      -0.11466    -0.11310    -0.11373    -0.00011     0.00127     0.00035
  external pressure =       -0.11 kB  Pullay stress =        0.00 kB
 VOLUME and BASIS-vectors are now :
 -----------------------------------------------------------------------------
  energy-cutoff  :      600.00
  volume of cell :     3103.06
      direct lattice vectors                 reciprocal lattice vectors
    14.302730000  0.000000000  0.000000000     0.069916722 -0.000000000 -0.000000000
     0.000000000 14.565940000 -0.000000000     0.000000000  0.068653310 -0.000000000
     0.000000000  0.000000000 14.894740000    -0.000000000  0.000000000  0.067137795
  length of vectors
    14.302730000 14.565940000 14.894740000     0.069916722  0.068653310  0.067137795

VASP's OUTCAR for V5S8 (C2/m), relaxed in r2SCAN+D3(BJ)
  FREE ENERGIE OF THE ION-ELECTRON SYSTEM (eV)
  ---------------------------------------------------
  free  energy   TOTEN  =      -162.22770123 eV
  energy  without entropy=     -162.20850416  energy(sigma->0) =     -162.21810270
 Edisp (eV)   -2.66313
  in kB      -8.05139    -8.67072    -8.21592    -0.00000    -0.00000     0.05093
  external pressure =       -8.31 kB  Pullay stress =        0.00 kB
 VOLUME and BASIS-vectors are now :
 -----------------------------------------------------------------------------
  energy-cutoff  :      600.00
  volume of cell :      213.75
      direct lattice vectors                 reciprocal lattice vectors
     5.618892125 -3.312246800  0.001736238     0.088959412 -0.150954935  0.084471117
     5.618892125  3.312246800  0.001736238     0.089013222  0.150954935 -0.089671184
     0.167785878  3.312246800  5.742482001    -0.000053810 -0.000000000  0.174142301
  length of vectors
     6.522494200  6.522494200  6.631382246     0.194516166  0.196854432  0.174142309

VASP's OUTCAR for V5S8 (C2/m), relaxed in r2SCAN+D4
  FREE ENERGIE OF THE ION-ELECTRON SYSTEM (eV)
  ---------------------------------------------------
  free  energy   TOTEN  =      -161.30959245 eV
  energy  without entropy=     -161.28901894  energy(sigma->0) =     -161.29930570
  Edisp (eV):   -1.72122
  in kB      -7.65518    -7.93692    -7.67505    -0.00000    -0.00000     0.06596
  external pressure =       -7.76 kB  Pullay stress =        0.00 kB
 VOLUME and BASIS-vectors are now :
 -----------------------------------------------------------------------------
  energy-cutoff  :      600.00
  volume of cell :      216.15
      direct lattice vectors                 reciprocal lattice vectors
     5.644352123 -3.322948970 -0.000294904     0.088588526 -0.150468757  0.084215124
     5.644352123  3.322948970 -0.000294904     0.088579459  0.150468757 -0.089333462
     0.166464632  3.322948970  5.762066465     0.000009068 -0.000000000  0.173548587
  length of vectors
     6.549862658  6.549862658  6.653653905     0.193858095  0.196131677  0.173548587

VASP's OUTCAR for V5S8 (C2/m), relaxed in r2SCAN+rVV10
  FREE ENERGIE OF THE ION-ELECTRON SYSTEM (eV)
  ---------------------------------------------------
  free  energy   TOTEN  =      -157.06699877 eV
  energy  without entropy=     -157.04711111  energy(sigma->0) =     -157.05705494
  in kB      -8.10181    -8.55882    -7.69928     0.00000    -0.00000     0.13361
  external pressure =       -8.12 kB  Pullay stress =        0.00 kB
 VOLUME and BASIS-vectors are now :
 -----------------------------------------------------------------------------
  energy-cutoff  :      600.00
  volume of cell :      215.84
      direct lattice vectors                 reciprocal lattice vectors
     5.640468782 -3.322799804 -0.000482032     0.088652315 -0.150475511  0.084262045
     5.640468782  3.322799804 -0.000482032     0.088637474  0.150475511 -0.089408382
     0.167142778  3.322799804  5.758018426     0.000014842 -0.000000000  0.173670427
  length of vectors
     6.546440778  6.546440778  6.650091086     0.193912879  0.196197197  0.173670428
